# The study of a defect for F1-1: BaCaPb4Br2O5

Its self-consistent runs, the preliminary ones and those for corrections included. Energies and band edges depend on the cutoff and k-points, and different programs and functionals share no zero. A gap that is reported also takes in k-points off these meshes
| Program | Functional | Cutoff (eV) | Cell | Å³/atom | k-points | Energy (eV) | Band edges on its mesh (eV) | Pressure (GPa) | Largest force (eV/Å) |
| --- | --- | --- | --- | --- | --- | --- | --- | --- | --- |
| Our DFT code | r2scan+rvv10 | 500 | Ba4Ca4Pb16O20Br8 | 23.042 | 6 | −255554.75011 | 6.2523 9.1612 | −0.263 | 0.0553 |
| Our DFT code | r2scan+rvv10 | 500 | Ba4Ca4Pb16O20Br8 | 22.805 | 6 | −255554.76416 | 6.3856 9.2982 | −0.001 | 0.0009 |
| Our DFT code | r2scan+rvv10 | 500 | Ba4Ca4Pb16O20Br8 | 22.805 | 15 | −255554.76477 | 6.3758 9.3050 | −0.001 | 0.0009 |
| Our DFT code | r2scan (the frozen core as stored) | 500 | Ba4Ca4Pb16O20Br8 | 22.805 | 6 | −255635.43848 | 6.4085 9.3590 | 1.013 | 0.0235 |
| Our DFT code | r2scan (the frozen core as stored) | 500 | Ba4Ca4Pb16O20Br8 | 22.805 | 15 | −255635.43905 | 6.3985 9.3649 | 1.013 | 0.0235 |
| Our DFT code | r2scan (the frozen core as stored) | 500 | Ba4Ca4Pb16O20Br8 | 22.805 | 15 | −255635.43905 | 6.3985 9.3649 |  |  |
| Our DFT code | hse06 (the frozen core as stored) | 500 | Ba4Ca4Pb16O20Br8 | 22.805 | 3 | −255307.74500 | 6.0625 9.6134 |  |  |
| Our DFT code | r2scan (the frozen core as stored) | 500 | Ba4Ca4Pb16O20Br8 | 22.805 | 9 | −255635.43881 | 6.3986 9.3649 | 1.013 | 0.0235 |
| VASP | r2scan | 420 | Ba4Ca4Pb16O20Br8 | 22.805 | 9 | −1354.70613 |  | 0.613 | 0.1057 |
| VASP | r2scan+rvv10 | 420 | Ba4Ca4Pb16O20Br8 | 22.805 | 9 | −1341.17231 |  | −0.266 | 0.1258 |
| Our DFT code | r2scan | 500 | Ba4Ca4Pb16O20Br8 | 22.805 | 6 | −255635.53277 | 6.4083 9.3583 | 1.006 | 0.0276 |
| Our DFT code | r2scan | 500 | Ba4Ca4Pb16O20Br8 | 22.805 | 15 | −255635.53335 | 6.3984 9.3642 | 1.006 | 0.0276 |
| Our DFT code | r2scan | 500 | Ba4Ca4Pb16O20Br8 | 22.805 | 6 | −255635.53277 | 6.4083 9.3583 |  |  |
| Our DFT code | r2scan | 500 | Ba4Ca4Pb16O20Br8 | 22.805 | 8 | −255635.53304 | 6.3946 9.3661 |  |  |
| VASP | r2scan+rvv10 | 420 | Ba1 | 65.100 | 47 | −26.19049 |  | −0.203 | 0.0000 |
| VASP | r2scan+rvv10 | 420 | Br4 | 33.118 | 34 | −52.22449 |  | −0.710 | 0.0383 |
| VASP | r2scan+rvv10 | 420 | Ca1 | 43.109 | 56 | −6.74479 |  | −0.135 | 0.0000 |
| VASP | r2scan+rvv10 | 420 | Pb1 | 31.126 | 72 | −55.89972 |  | −0.529 | 0.0000 |
| Our DFT code | r2scan+rvv10 (spin) | 500 | Ca1O1 | 13.799 | 20 | −2393.13262 | 7.3954 11.6571 | −1.258 | 0.0000 |
| Our DFT code | r2scan+rvv10 | 500 | Ca1O1 | 13.651 | 16 | −2393.13370 | 7.5152 11.6772 | 0.009 | 0.0000 |
| Our DFT code | r2scan+rvv10 | 500 | Ca1O1 | 13.651 | 56 | −2393.13381 | 7.5150 11.7168 | 0.007 | 0.0000 |
| Our DFT code | r2scan+rvv10 (spin) | 500 | Pb2O2 | 21.230 | 18 | −24971.52284 | 7.4174 9.2391 | −1.245 | 0.0577 |
| Our DFT code | r2scan+rvv10 | 500 | Pb2O2 | 19.870 | 15 | −24971.54483 | 8.2879 9.7909 | −0.002 | 0.0053 |
| Our DFT code | r2scan+rvv10 | 500 | Pb2O2 | 19.870 | 60 | −24971.54659 | 8.2866 9.9353 | −0.011 | 0.0100 |
| Our DFT code | r2scan+rvv10 (spin) | 500 | Ba8Br12O2 | 33.883 | 6 | −82385.90514 | 3.7278 8.6410 | −0.743 | 0.0325 |
| Our DFT code | r2scan+rvv10 | 500 | Ba8Br12O2 | 32.979 | 4 | −82385.95382 | 4.0102 8.9917 | 0.014 | 0.0308 |
| Our DFT code | r2scan+rvv10 | 500 | Ba8Br12O2 | 32.979 | 12 | −82385.95438 | 4.0116 8.9917 | 0.014 | 0.0309 |
| Our DFT code | r2scan+rvv10 (spin) | 500 | Pb26Br12O20 | 25.391 | 6 | −354740.98282 | 5.5466 7.9452 | −1.439 | 0.0668 |
| Our DFT code | r2scan+rvv10 | 500 | Pb26Br12O20 | 23.875 | 4 | −354741.39863 | 6.3595 8.6895 | −0.042 | 0.0420 |
| Our DFT code | r2scan+rvv10 | 500 | Pb26Br12O20 | 23.875 | 13 | −354741.39950 | 6.3532 8.6895 | −0.043 | 0.0418 |
| Our DFT code | r2scan+rvv10 (spin) | 500 | Ca4Pb2O8 | 13.846 | 16 | −35677.97475 | 7.7230 9.6401 | −1.610 | 0.0534 |
| Our DFT code | r2scan+rvv10 | 500 | Ca4Pb2O8 | 13.643 | 12 | −35677.98903 | 7.8899 9.8777 | 0.136 | 0.0302 |
| Our DFT code | r2scan+rvv10 | 500 | Ca4Pb2O8 | 13.643 | 48 | −35677.99001 | 7.9075 9.8777 | 0.140 | 0.0305 |

Its other runs
| Program | Run | Functional | Cutoff or basis | Atoms | k-mesh | Charge | Energy (eV) | Levels round the gap (eV) |
| --- | --- | --- | --- | --- | --- | --- | --- | --- |
| VASP | supercell | pbesol | 300 eV | 104 | one point |  | −572.26263 | 2.025 2.033 4.626 4.629 |
| VASP | supercell | pbesol | 300 eV | 103 | one point | +2 | −570.39850 | 2.012 2.061 4.061 4.484 |
| VASP | supercell | pbesol | 300 eV | 103 | one point | +2 | −570.00104 | 2.023 2.054 3.478 4.226 |
| VASP | supercell | pbesol | 300 eV | 103 | one point | +2 | −569.83701 | 2.017 2.053 3.865 4.410 |
| VASP | supercell | pbesol | 300 eV | 103 | one point |  | −563.60461 | 1.999 3.246 4.498 4.540 |
| VASP | supercell | pbesol | 300 eV | 103 | one point |  | −563.60479 | 1.997 3.241 4.499 4.544 |
| VASP | supercell | pbesol | 300 eV | 103 | one point | -2 | −554.85187 | 3.260 4.255 4.483 4.557 |
| VASP | supercell | pbesol | 300 eV | 103 | one point | -2 | −554.84679 | 3.258 4.256 4.481 4.558 |
| VASP | supercell | pbesol | 300 eV | 103 | one point | -1 | −559.20306 | 3.194 4.298 4.508 4.579; 2.000 3.299 4.456 4.531 |
| VASP | supercell | pbesol | 300 eV | 103 | one point | -1 | −559.20251 | 3.190 4.288 4.504 4.576; 2.000 3.294 4.447 4.527 |
| VASP | supercell | pbesol | 300 eV | 103 | one point | -1 | −559.20405 | 3.192 4.295 4.504 4.579; 2.000 3.296 4.452 4.527 |
| VASP | supercell | pbesol | 300 eV | 103 | one point | +1 | −566.90503 | 2.031 2.973 4.411 4.566; 1.999 2.033 3.485 4.522 |
| VASP | supercell | pbesol | 300 eV | 103 | one point | +1 | −566.90287 | 2.030 2.978 4.403 4.567; 1.996 2.031 3.489 4.519 |
| VASP | supercell | pbesol | 300 eV | 103 | one point | +1 | −566.90490 | 2.031 2.977 4.409 4.563; 1.998 2.032 3.488 4.521 |
| VASP | supercell | r2scan+rvv10 | 420 eV | 104 | one point |  | −2682.32439 | 2.688 2.692 5.736 5.788 |
| VASP | supercell | r2scan+rvv10 | 420 eV | 103 | one point | +2 | −2681.26356 | 2.695 2.738 4.907 5.537 |
| VASP | supercell | r2scan+rvv10 | 420 eV | 103 | one point |  | −2672.85751 | 2.674 4.029 5.597 5.668 |
| VASP | supercell | r2scan+rvv10 | 420 eV | 103 | one point | -2 | −2662.09920 | 4.094 5.215 5.597 5.665 |
| VASP | supercell | r2scan+rvv10 | 420 eV | 103 | one point | -1 | −2667.49028 | 3.925 5.131 5.622 5.699; 2.679 4.057 5.553 5.647 |
| VASP | supercell | r2scan+rvv10 | 420 eV | 103 | one point | +1 | −2677.07339 | 2.706 3.546 5.454 5.699; 2.674 2.708 4.428 5.639 |
| VASP | supercell | r2scan+rvv10 | 420 eV | 103 | one point |  | −2672.57454 | 2.694 4.559 5.687 5.710 |
